# Inelastic neutron scattering: Na4MnSiPt2Pb4CSeF36, polymorph S74

The nominal charges in Na4MnSiPt2Pb4CSeF36 are Na +1, Mn +4, Si +4, Pt +4, Pb +2, C +4, Se +4 and F -1.

Inelastic neutron scattering of polymorph S74: peaks of a powder's coherent one-phonon spectrum at 20 K, from the learned potential's phonons, averaged over Q from 2 to 10 1/Å
A peak is a bin, 1.29 meV wide, that stands over three combined standard errors above the dip between it and any higher one. The search starts after the first bin that lies wholly above 0.1 THz, and at most the ten highest are listed.
| Energy (meV) | THz | S (fm² per meV and atom) | Standard error of S over ten batches of directions |
| --- | --- | --- | --- |
| 3.2 | 0.78 | 0.3054 | ±0.0034 |
| 5.8 | 1.40 | 0.2883 | ±0.0032 |
| 17.4 | 4.21 | 0.0699 | ±0.0008 |
| 21.3 | 5.15 | 0.0393 | ±0.0007 |
| 26.5 | 6.40 | 0.0718 | ±0.0007 |
| 30.3 | 7.34 | 0.0718 | ±0.0008 |
| 35.5 | 8.58 | 0.0592 | ±0.0008 |
| 43.2 | 10.46 | 0.0248 | ±0.0004 |
| 51.0 | 12.33 | 0.0218 | ±0.0004 |
| 72.9 | 17.64 | 0.0240 | ±0.0002 |

Limits and warnings
The bars cover the sampling alone. Incoherent scattering, absorption, scattering by several phonons and the modes' widths are left out, as is which Q and E an instrument can reach.
With the force constants interpolated between the supercell's own wave vectors, S74 has imaginary modes down to 0.19i THz, which are left out of any sum that meets them. At q = (−1/10, −1/10, 1/10) in the conventional cell's reciprocal axes, interpolation gives 0.19i THz, and a supercell that holds that wave vector gives 0.22 THz. So that mode is an artefact of the interpolation.
In S74 63% of the rms force at 600 K isn't harmonic, so its values at that temperature and above are rough.
For Na in S74 64% of the rms force isn't harmonic at 300 K, so that element's motion is rough from there.
No separate long-range electric term is added to the phonons, so the splitting of longitudinal from transverse optical modes is missing at Γ and rough near it.
The potential has no spins, and magnetic scattering is left out.

Wall time and hardware
The phonons, the pair distributions and the neutron spectra together, in the learned potential, for S74 (50 atoms in the cell): 80 s on one H100 and 20 CPU cores, both shared with up to five other calculations.
